# Inelastic neutron scattering: LaYb2Ge3F19, polymorph S25

The nominal charges in LaYb2Ge3F19 are La +3, Yb +2, Ge +4 and F -1.

Inelastic neutron scattering of polymorph S25: peaks of a powder's coherent one-phonon spectrum at 20 K, from the learned potential's phonons, averaged over Q from 2 to 10 1/Å
A peak is a bin, 1.11 meV wide, that stands over three combined standard errors above the dip between it and any higher one. The search starts after the first bin that lies wholly above 0.1 THz, and at most the ten highest are listed.
| Energy (meV) | THz | S (fm² per meV and atom) | Standard error of S over ten batches of directions |
| --- | --- | --- | --- |
| 6.1 | 1.48 | 0.1611 | ±0.0025 |
| 9.5 | 2.29 | 0.1779 | ±0.0054 |
| 22.8 | 5.52 | 0.0866 | ±0.0018 |
| 29.5 | 7.13 | 0.0930 | ±0.0017 |
| 32.8 | 7.94 | 0.0560 | ±0.0009 |
| 36.2 | 8.75 | 0.0431 | ±0.0009 |
| 41.8 | 10.10 | 0.0667 | ±0.0009 |
| 52.9 | 12.79 | 0.0252 | ±0.0005 |
| 76.3 | 18.44 | 0.0271 | ±0.0005 |
| 84.1 | 20.33 | 0.0271 | ±0.0003 |

Limits and warnings
The bars cover the sampling alone. Incoherent scattering, absorption, scattering by several phonons and the modes' widths are left out, as is which Q and E an instrument can reach.
No separate long-range electric term is added to the phonons, so the splitting of longitudinal from transverse optical modes is missing at Γ and rough near it.
The potential has no spins, and magnetic scattering is left out.

Wall time and hardware
The phonons, the pair distributions and the neutron spectra together, in the learned potential, for S25 (25 atoms in the cell): 50 s on one H100 and 20 CPU cores, both shared with up to five other calculations.
